# Phonons of ScCrF6 in DFT: Ca3Sc2Cr2S3F18

Calculated with VASP (r²SCAN+rVV10) and phonopy.

## The displacements

| Run | Atom | Displacement (Å) | Energy above the undisplaced cell (meV) | Restoring force over displacement (eV/Å²) | Electronic steps |
| --- | --- | --- | --- | --- | --- |
| 1 | F 1 | −0.0100 0.0173 0.0000 | 2.30 | 9.921 | 23 |
| 2 | F 1 | 0.0100 0.0173 0.0000 | 2.81 | 11.712 | 23 |
| 3 | F 1 | 0.0000 0.0107 −0.0169 | 1.00 | 3.051 | 19 |
| 4 | Sc 49 | 0.0000 0.0107 −0.0169 | 4.19 | 19.219 | 21 |
| 5 | Cr 57 | 0.0000 0.0107 −0.0169 | 6.18 | 29.090 | 19 |
| 6 | F 1 | 0.0100 −0.0173 0.0000 | 2.43 | 10.150 | 21 |
| 7 | F 1 | −0.0100 −0.0173 0.0000 | 2.43 | 10.936 | 23 |
| 8 | F 1 | 0.0000 −0.0107 0.0169 | 0.93 | 3.059 | 21 |
| 9 | Sc 49 | 0.0000 −0.0107 0.0169 | 4.19 | 19.214 | 21 |
| 10 | Cr 57 | 0.0000 −0.0107 0.0169 | 6.18 | 29.088 | 19 |

## The run that the report quotes

```
DAV:  13    -0.612695052795E+03    0.44166E-01   -0.21039E-01  2640   0.324E+00    0.835E-01
DAV:  14    -0.612691552192E+03    0.35006E-02   -0.57597E-02  2584   0.140E+00    0.237E-01
DAV:  15    -0.612693330721E+03   -0.17785E-02   -0.93939E-03  2688   0.552E-01    0.175E-01
DAV:  16    -0.612693840903E+03   -0.51018E-03   -0.12889E-03  2664   0.220E-01    0.103E-01
DAV:  17    -0.612693991735E+03   -0.15083E-03   -0.44955E-04  2544   0.128E-01    0.356E-02
DAV:  18    -0.612693985024E+03    0.67109E-05   -0.10818E-04  2360   0.653E-02    0.105E-02
DAV:  19    -0.612693984984E+03    0.39850E-07   -0.16148E-05  1560   0.381E-02
   1 F= -.61269398E+03 E0= -.61269398E+03  d E =-.216637E-18  mag=    24.0000
```

```
  FREE ENERGIE OF THE ION-ELECTRON SYSTEM (eV)
  ---------------------------------------------------
  free  energy   TOTEN  =      -612.69398498 eV

  energy  without entropy=     -612.69398498  energy(sigma->0) =     -612.69398498
 POSITION                                       TOTAL-FORCE (eV/Angst)
 -----------------------------------------------------------------------------------
     -0.64107      4.41743     -3.39766        -0.003514     -0.014870      0.037825
     -3.16294      8.78543     -3.39766        -0.014802      0.008106      0.006412
      1.88080      8.78543     -3.39766        -0.004803      0.009126      0.006326
     -0.64107     13.15344     -3.39766        -0.008951     -0.003785      0.002055
     -0.64107      7.32943     -7.97037        -0.009747     -0.002414     -0.002824
     -3.16294     11.69744     -7.97037        -0.007403     -0.009311     -0.008011
      1.88080     11.69744     -7.97037        -0.014131     -0.014285     -0.012021
     -0.64107     16.06544     -7.97037        -0.009835     -0.004434     -0.001989
      0.64107      7.23059     -1.17504         0.015701     -0.009022      0.036497
     -1.88080     11.59859     -1.17504         0.004787      0.014756      0.006097
      3.16294     11.59859     -1.17504         0.014979      0.015843      0.005852
      0.64107     15.96660     -1.17504         0.010658      0.002635      0.001834
      0.64107     10.14259     -5.74774         0.010100      0.004332     -0.003016
     -1.88080     14.51059     -5.74774         0.012299     -0.002905     -0.008182
      3.16294     14.51059     -5.74774         0.005696     -0.007989     -0.012032
      0.64107     18.87860     -5.74774         0.009819      0.002333     -0.002302
     -0.89760      7.08248     -3.39766         0.036683     -0.091765      0.087161
     -3.41947     11.45049     -3.39766         0.003443      0.012502      0.004458
      1.62427     11.45049     -3.39766         0.003875      0.011628      0.001326
     -0.89760     15.81849     -3.39766         0.011142      0.009272      0.005184
     -0.89760      9.99449     -7.97037         0.000436      0.019372     -0.013297
     -3.41947     14.36249     -7.97037         0.002892      0.010593     -0.002118
      1.62427     14.36249     -7.97037         0.001530      0.010320     -0.002239
     -0.89760     18.73050     -7.97037        -0.007491      0.015514     -0.009797
      0.89760      4.56553     -1.17504         0.041229     -0.127053      0.098518
     -1.62427      8.93354     -1.17504        -0.002430     -0.009745      0.005025
      3.41947      8.93354     -1.17504        -0.002283     -0.010558      0.001822
      0.89760     13.30154     -1.17504         0.005368     -0.012686      0.005402
      0.89760      7.47753     -5.74774        -0.005559     -0.002915     -0.012466
     -1.62427     11.84554     -5.74774        -0.003042     -0.011263     -0.001677
      3.41947     11.84554     -5.74774        -0.004482     -0.011511     -0.001689
      0.89760     16.21354     -5.74774        -0.013411     -0.006730     -0.009195
      1.53867      5.97212     -3.39766        -0.050476     -0.020388      0.068277
     -0.98320     10.34012     -3.39766         0.005159     -0.002972      0.001638
      4.06054     10.34012     -3.39766         0.005978     -0.007060      0.002510
      1.53867     14.70813     -3.39766        -0.004571     -0.013328      0.008868
      1.53867      8.88412     -7.97037         0.011139      0.000427     -0.011342
     -0.98320     13.25213     -7.97037         0.009472     -0.009838     -0.004739
      4.06054     13.25213     -7.97037         0.006522     -0.007510     -0.001691
      1.53867     17.62013     -7.97037         0.012412     -0.001476     -0.006696
     -1.53867      5.67589     -1.17504        -0.070133     -0.007087      0.071479
     -4.06054     10.04390     -1.17504        -0.008037      0.010255      0.001292
      0.98320     10.04390     -1.17504        -0.006879      0.006039      0.002190
     -1.53867     14.41190     -1.17504        -0.017715      0.000079      0.008520
     -1.53867      8.58790     -5.74774        -0.001776      0.013655     -0.011470
     -4.06054     12.95590     -5.74774        -0.003606      0.003547     -0.004906
      0.98320     12.95590     -5.74774        -0.006349      0.005831     -0.001934
     -1.53867     17.32391     -5.74774        -0.000651      0.011717     -0.006830
      0.00000      0.00000      0.00000        -0.001119     -0.001977      0.002501
     -2.52187      4.36801      0.00000        -0.037104     -0.027832      0.030877
      2.52187      4.36801      0.00000         0.060588     -0.010437      0.040355
      0.00000      8.73601      0.00000        -0.001698      0.012206     -0.000919
      0.00000      2.91200     -4.57270        -0.001942      0.012406     -0.000580
     -2.52187      7.28001     -4.57270         0.060353     -0.010555      0.040173
      2.52187      7.28001     -4.57270        -0.036668     -0.028092      0.030900
      0.00000     11.64801     -4.57270        -0.001030     -0.001948      0.002381
      0.00000      5.81326     -2.26948        -0.000652      0.306503     -0.494511
     -2.52187     10.19201     -2.28635         0.004700     -0.017912     -0.014008
      2.52187     10.19201     -2.28635        -0.005817     -0.014056     -0.015120
     -0.00000     14.56002     -2.28635         0.001238      0.007796     -0.019584
      0.00000      8.73601     -6.85905        -0.001849     -0.016736      0.027731
     -2.52187     13.10401     -6.85905        -0.005034      0.009013      0.015815
      2.52187     13.10401     -6.85905         0.006826      0.014131      0.015056
     -0.00000     17.47202     -6.85905        -0.000036     -0.007493      0.014831
 -----------------------------------------------------------------------------------
    total drift:                               -0.001004      0.002092     -0.001961
```

## Frequencies at the wave vectors that the supercell holds, in THz

(0.500, 0.000, 0.500): 2.28 2.37 3.75 4.20 4.74 5.07 5.58 5.94 5.99 6.64 7.33 7.44 7.85 8.08 9.34 13.04 13.18 14.01 15.03 15.36 15.44 15.95 17.75 18.51

(0.500, 0.000, 0.000): 2.93 3.46 3.73 3.89 4.07 5.16 5.74 5.90 6.75 7.11 7.53 8.11 9.81 10.10 10.20 10.82 11.49 11.55 15.08 15.13 15.73 15.82 19.57 19.73

(0.000, 0.000, 0.500): 3.26 3.26 3.93 3.93 4.50 5.20 6.28 6.28 6.87 6.87 6.91 7.37 10.09 10.09 10.72 10.72 11.14 11.22 15.14 15.14 15.70 15.70 20.01 20.24

Further known sources of error: the electrons' incomplete convergence.
